# Carrier masses: SrCuHg3Au2I12, polymorph S708

The nominal charges in SrCuHg3Au2I12 are Sr +2, Cu +2, Hg +2, Au +1 and I -1.

Band edges (VASP, r²SCAN without spin–orbit coupling; interpolated by BoltzTraP2)
| State | Share that it stands for at 300 K | k-points | Valence top (eV) | Conduction bottom (eV) | Gap (eV) | Fit's miss at held-out points (meV) |
| --- | --- | --- | --- | --- | --- | --- |
| S708 | 1.00 | 52 | 2.490 | 2.692 | 0.202 | 0.2 |

Effective masses at 300 K and a net doping of 10¹⁷ per cm³, in mₑ (BoltzTraP2; the conductivity mass is the harmonic mean of three perpendicular axes; k and [u v w], a lattice direction within 8°, refer to the cell that was run, which may be oblique and unlike the conventional one, and directions in round brackets are Cartesian in its frame; ± is the largest change with a tenth of the k-points left out)
| State | Carriers | Edge's character in the run that relaxed the cell | Edge at k | Valleys there, with spin | Band's width (eV) | Conductivity mass | Lightest | Heaviest | Density-of-states mass |
| --- | --- | --- | --- | --- | --- | --- | --- | --- | --- |
| S708 | holes | Cu d 49%, I p 41% | (0, 0, 0) | 2 | 0.15 | 4.68 ± 0.01 | 1.6 along [1 0 0] | over 30 along [−1 0 2] | 5.0 |
| S708 | electrons | I p 60%, Au d 33% | (0.5, 0.5, 0) | 2 | 0.16 | 6.48 ± 0.03 | 2.4 along [1 0 0] | over 30 along [−1 −1 2] | 4.6 |

The undoped crystal, with the gap for atoms at rest widened by 0.93 eV, as the dielectric-dependent hybrid of r²SCAN widens it
| State | T (K) | Gap (eV) | N_c (per cm³) | N_v (per cm³) | Carriers of each kind (per cm³) |
| --- | --- | --- | --- | --- | --- |
| S708 | 300 | 1.13 | 2.5×10²⁰ | 2.8×10²⁰ | 9.0×10¹⁰ |
| S708 | 600 | 1.13 | 4.6×10²⁰ | 4.7×10²⁰ | 8.6×10¹⁵ |
| S708 | 900 | 1.13 | 6.2×10²⁰ | 6.5×10²⁰ | 4.4×10¹⁷ |

No mobility from the Boltzmann equation
For holes and electrons: The least direct gap is under 0.5 eV in the r²SCAN+rVV10 run that relaxed the cell, so the lightest mass is probably too small.

Wall time and hardware
VASP, r²SCAN, the density and the bands at 52 k-points, with their fit; 38 atoms; 3222 s on 60 CPUs (Intel Xeon)
BoltzTraP2, four fits of the bands with their transport sums; 38 atoms; 6 s on 4 CPUs (AMD EPYC)
BoltzTraP2, one fit with the sums for the Hall factor; 38 atoms; 5 s on 16 CPUs (Intel Xeon @ 2.80GHz)
